# Searches of neighbouring compositions: Ba5VSe4N2

DFT here is VASP in r²SCAN+rVV10. “The potential” is a learned interatomic potential.

Ba6VSe4N3, as DFT relaxed it:
P1; a 6.329, b 6.498, c 19.951, α 97.7, β 90.3, γ 90.1
Ba 0.559 0.852 0.746
Ba 0.050 0.648 0.254
Ba 0.553 0.714 0.413
Ba 0.056 0.785 0.587
Ba 0.072 0.879 0.927
Ba 0.539 0.621 0.073
Ba 0.058 0.359 0.767
Ba 0.552 0.141 0.232
Ba 0.054 0.217 0.420
Ba 0.556 0.283 0.580
Ba 0.561 0.446 0.906
Ba 0.046 0.054 0.093
V 0.554 0.093 0.014
V 0.056 0.407 0.986
Se 0.059 0.855 0.758
Se 0.550 0.645 0.242
Se 0.053 0.716 0.417
Se 0.556 0.784 0.583
Se 0.557 0.350 0.745
Se 0.052 0.150 0.255
Se 0.554 0.214 0.412
Se 0.056 0.286 0.587
N 0.544 0.851 0.961
N 0.804 0.250 0.000
N 0.064 0.648 0.039
N 0.054 0.463 0.902
N 0.558 0.037 0.098
N 0.305 0.250 0.000
Ba has 5 or 6 Se/N at 2.68–3.56 Å; V has 4 N at 1.76–1.93 Å.

The relaxation of Ba6VSe4N3 on the coarser k-mesh, printed by the script:
step   energy/eV  volume/Å³  force/(eV/Å)  pressure/GPa  cycles
   1  -578.11113    802.506        0.3882          0.86      11
   2  -578.15975    818.656        0.3922        -0.063      13
   3  -578.21737    819.773        0.0309         -0.05      13
   4   -578.2198    819.432         0.014        -0.015      12
   5  -578.88982    819.432        0.1361        -0.328      11
   6  -578.87711    803.146        0.1444         0.551      12
   7  -578.93427    813.112        0.0224         0.004      13

VASP's OSZICAR for Ba6VSe4N3, on the final 4×4×2 k-mesh:
       N       E                     dE             d eps       ncg     rms          rms(c)
DAV:   1    -0.579844130669E+03   -0.57984E+03   -0.13207E+01 10048   0.244E+01    0.645E+00
DAV:   2    -0.579728918945E+03    0.11521E+00   -0.83323E+00 10768   0.311E+01    0.742E+00
DAV:   3    -0.578901162795E+03    0.82776E+00   -0.26221E+00 10304   0.225E+01    0.155E+00
DAV:   4    -0.578940592303E+03   -0.39430E-01   -0.53731E-01 11008   0.297E+00    0.117E+00
DAV:   5    -0.578935570042E+03    0.50223E-02   -0.10112E-01 10752   0.290E+00    0.551E-01
DAV:   6    -0.578935533076E+03    0.36966E-04   -0.29129E-02 11240   0.175E+00    0.366E-01
DAV:   7    -0.578934259268E+03    0.12738E-02   -0.46762E-03 11136   0.714E-01    0.185E-01
DAV:   8    -0.578934257784E+03    0.14836E-05   -0.17331E-03 10936   0.188E-01    0.865E-02
DAV:   9    -0.578934269004E+03   -0.11220E-04   -0.37224E-04 10000   0.117E-01    0.434E-02
DAV:  10    -0.578934271375E+03   -0.23710E-05   -0.12615E-04  8280   0.642E-02    0.135E-02
DAV:  11    -0.578934270690E+03    0.68553E-06   -0.10510E-05  5272   0.435E-02
   1 F= -.57893427E+03 E0= -.57893427E+03  d E =-.450268E-29

Ba4VSe2N3, as DFT relaxed it:
Cmce; a 6.211, b 24.899, c 13.030, α 90.0, β 90.0, γ 90.0
Ba 8f 0.500 0.060 0.374
Ba 8f 0.000 0.413 0.127
Ba 8f 0.000 0.303 0.427
Ba 8f 0.000 0.326 0.858
V 8f 0.500 0.252 0.331
Se 8f 0.500 0.429 0.124
Se 8f 0.500 0.049 0.123
N 8f 0.500 0.208 0.942
N 8e 0.250 0.263 0.250
N 8f 0.500 0.182 0.364
Ba has 6 or 7 Se/N at 2.74–3.39 Å; V has 4 N at 1.76–1.90 Å.

The relaxation of Ba4VSe2N3 on the coarser k-mesh, printed by the script:
step   energy/eV  volume/Å³  force/(eV/Å)  pressure/GPa  cycles
   1  -788.05188    999.735        0.4476         0.608      11
   2  -788.04127   1019.854        0.4453        -0.419      13
   3  -788.17268   1005.773        0.0379         0.083      12
   4  -788.17678   1010.042        0.0374        -0.053      12
   5   -788.1785   1008.141        0.0061         0.021      13
   6  -788.88027   1008.141        0.1468        -0.227      11
   7  -788.81459    988.108         0.151         0.914      14
   8  -788.91523   1007.533        0.0194         0.014      13

VASP's OSZICAR for Ba4VSe2N3, on the final 4×2×2 k-mesh:
       N       E                     dE             d eps       ncg     rms          rms(c)
DAV:   1    -0.789464169254E+03   -0.78946E+03   -0.13386E+01  7144   0.212E+01    0.534E+00
DAV:   2    -0.789414937240E+03    0.49232E-01   -0.41735E+00  7888   0.236E+01    0.550E+00
DAV:   3    -0.788919107005E+03    0.49583E+00   -0.10510E+00  7344   0.144E+01    0.168E+00
DAV:   4    -0.788915863518E+03    0.32435E-02   -0.28607E-01  7864   0.205E+00    0.964E-01
DAV:   5    -0.788915197762E+03    0.66576E-03   -0.76169E-02  7752   0.183E+00    0.319E-01
DAV:   6    -0.788915047633E+03    0.15013E-03   -0.98177E-03  8000   0.733E-01    0.150E-01
DAV:   7    -0.788915210952E+03   -0.16332E-03   -0.16478E-03  8000   0.293E-01    0.603E-02
DAV:   8    -0.788915222838E+03   -0.11886E-04   -0.42886E-04  7480   0.162E-01    0.261E-02
DAV:   9    -0.788915228619E+03   -0.57802E-05   -0.90528E-05  5336   0.623E-02
   1 F= -.78891523E+03 E0= -.78891523E+03  d E =-.148579E-63

Ba5VSe3N3, as DFT relaxed it:
C2; a 33.420, b 6.280, c 6.479, α 90.0, β 99.1, γ 90.0
Ba 2b 0.000 0.556 0.500
Ba 4c 0.294 0.068 0.375
Ba 4c 0.402 0.556 0.419
Ba 4c 0.110 0.554 0.090
Ba 2a 0.000 0.055 0.000
Ba 4c 0.306 0.545 0.812
V 4c 0.242 0.552 0.157
Se 4c 0.396 0.056 0.415
Se 2b 0.000 0.056 0.500
Se 4c 0.402 0.555 0.921
Se 2a 0.000 0.555 0.000
N 4c 0.252 0.803 0.006
N 4c 0.191 0.570 0.205
N 4c 0.273 0.532 0.402
Ba has 5 or 6 Se/N at 2.69–3.63 Å; V has 4 N at 1.76–1.92 Å.

The relaxation of Ba5VSe3N3 on the coarser k-mesh, printed by the script:
step   energy/eV  volume/Å³  force/(eV/Å)  pressure/GPa  cycles
   1  -485.74168    663.076        0.3852         0.764      11
   2  -485.78174    676.419        0.3901        -0.188      13
   3  -485.82625    677.297        0.0255        -0.041      12
   4  -485.82763    677.511        0.0354        -0.005      12
   5  -486.38528    677.511        0.1421        -0.312      11
   6  -486.38244    664.042         0.147         0.591      14
   7  -486.41213    671.178        0.0211         0.015      12

VASP's OSZICAR for Ba5VSe3N3, on the final 4×4×2 k-mesh:
       N       E                     dE             d eps       ncg     rms          rms(c)
DAV:   1    -0.487302028491E+03   -0.48730E+03   -0.11914E+01  7320   0.250E+01    0.653E+00
DAV:   2    -0.487288807749E+03    0.13221E-01   -0.86574E+00  7888   0.341E+01    0.782E+00
DAV:   3    -0.486372603701E+03    0.91620E+00   -0.26950E+00  7672   0.246E+01    0.144E+00
DAV:   4    -0.486416235497E+03   -0.43632E-01   -0.52693E-01  7896   0.270E+00    0.109E+00
DAV:   5    -0.486411662366E+03    0.45731E-02   -0.86608E-02  8136   0.261E+00    0.396E-01
DAV:   6    -0.486412018655E+03   -0.35629E-03   -0.10894E-02  8128   0.683E-01    0.198E-01
DAV:   7    -0.486412117294E+03   -0.98639E-04   -0.13310E-03  8160   0.224E-01    0.124E-01
DAV:   8    -0.486412136824E+03   -0.19529E-04   -0.45076E-04  7744   0.133E-01    0.532E-02
DAV:   9    -0.486412129675E+03    0.71487E-05   -0.13858E-04  6352   0.702E-02    0.201E-02
DAV:  10    -0.486412128310E+03    0.13657E-05   -0.33702E-05  5112   0.495E-02
   1 F= -.48641213E+03 E0= -.48641213E+03  d E =-.216453E-49

Ba2VSeN2, as DFT relaxed it:
P21/c; a 14.150, b 6.171, c 6.318, α 90.0, β 96.3, γ 90.0
Ba 4e 0.157 0.048 0.647
Ba 4e 0.374 0.512 0.718
V 4e 0.053 0.583 0.650
Se 4e 0.387 0.013 0.722
N 4e 0.977 0.307 0.643
N 4e 0.169 0.998 0.180
Ba has 6 Se/N at 2.81–3.36 Å; V has 4 N at 1.71–2.02 Å; V–V contacts of 2.51 Å.

The relaxation of Ba2VSeN2 on the coarser k-mesh, printed by the script:
step   energy/eV  volume/Å³  force/(eV/Å)  pressure/GPa  cycles
   1  -447.89223    546.818        0.3987        -0.154      12
   2  -447.86027    557.827        0.4021        -1.404      33
   3  -447.92605    548.147        0.0576         0.029      12
   4  -447.92668    548.314        0.0253         0.029      12

VASP's OSZICAR for Ba2VSeN2, on the final 6×5×3 k-mesh:
       N       E                     dE             d eps       ncg     rms          rms(c)
DAV:   1    -0.448977796897E+03   -0.44898E+03   -0.11239E+01 14024   0.304E+01    0.701E+00
DAV:   2    -0.448907278278E+03    0.70519E-01   -0.93753E+00 15296   0.380E+01    0.772E+00
DAV:   3    -0.447910335813E+03    0.99694E+00   -0.21396E+00 14160   0.252E+01    0.140E+00
DAV:   4    -0.447938933148E+03   -0.28597E-01   -0.43136E-01 15808   0.385E+00    0.955E-01
DAV:   5    -0.447936279372E+03    0.26538E-02   -0.75828E-02 15640   0.253E+00    0.366E-01
DAV:   6    -0.447937417319E+03   -0.11379E-02   -0.10747E-02 16016   0.802E-01    0.165E-01
DAV:   7    -0.447937755962E+03   -0.33864E-03   -0.15755E-03 16136   0.353E-01    0.910E-02
DAV:   8    -0.447937767821E+03   -0.11859E-04   -0.54799E-04 12528   0.201E-01    0.378E-02
DAV:   9    -0.447937780491E+03   -0.12670E-04   -0.14658E-04 10896   0.900E-02    0.132E-02
DAV:  10    -0.447937785660E+03   -0.51689E-05   -0.40975E-05  9104   0.688E-02
   1 F= -.44793779E+03 E0= -.44793502E+03  d E =-.552169E-02

BaVN2, as DFT relaxed it:
Cmce; a 5.762, b 11.782, c 7.696, α 90.0, β 90.0, γ 90.0
Ba 8f 0.500 0.669 0.570
V 8f 0.500 0.945 0.642
N 8f 0.500 0.604 0.912
N 8e 0.250 0.883 0.750
Ba has 8 N at 2.74–3.21 Å; V has 4 N at 1.82–1.92 Å; V–V contacts of 2.54 Å.

The relaxation of BaVN2 on the coarser k-mesh, printed by the script:
step   energy/eV  volume/Å³  force/(eV/Å)  pressure/GPa  cycles
   1  -266.00029     266.09        0.1711        -2.005      12
   2  -266.03113     261.41        0.0246        -0.048      11
   3  -266.03126    261.256        0.0126         0.004      14

VASP's OSZICAR for BaVN2, on the final 5×4×3 k-mesh:
       N       E                     dE             d eps       ncg     rms          rms(c)
DAV:   1    -0.266199138431E+03   -0.26620E+03   -0.49815E+00  6648   0.250E+01    0.331E+00
DAV:   2    -0.266153359844E+03    0.45779E-01   -0.14945E+00  6968   0.219E+01    0.270E+00
DAV:   3    -0.266032458480E+03    0.12090E+00   -0.33188E-01  7048   0.116E+01    0.961E-01
DAV:   4    -0.266035212727E+03   -0.27542E-02   -0.70530E-02  7624   0.195E+00    0.436E-01
DAV:   5    -0.266034723810E+03    0.48892E-03   -0.15900E-02  7512   0.164E+00    0.135E-01
DAV:   6    -0.266034850486E+03   -0.12668E-03   -0.17447E-03  7600   0.468E-01    0.835E-02
DAV:   7    -0.266034855513E+03   -0.50269E-05   -0.57526E-04  7512   0.272E-01    0.309E-02
DAV:   8    -0.266034881801E+03   -0.26289E-04   -0.14660E-04  6392   0.114E-01    0.162E-02
DAV:   9    -0.266034875596E+03    0.62051E-05   -0.17553E-05  3736   0.583E-02    0.599E-03
DAV:  10    -0.266034876151E+03   -0.55425E-06   -0.20660E-05  4024   0.483E-02
   1 F= -.26603488E+03 E0= -.26603488E+03  d E =-.175190E-16

The lowest states of the two searches for Ba2VSeN2, in the potential:
group  atoms  Å³/atom  meV/atom
P21/c     24    22.78       0.0
P21/c     24    22.78       0.0
P1        24    24.11       5.3
P-1       24    23.82      10.0
P-1       24    22.40      10.6
P-1       24    22.40      10.6
P1        24    23.85      14.4
P-1       24    23.31      18.5
P-1       24    23.31      18.5
P-1       24    24.62      20.7
P-1       24    22.65      21.7
P21/m     24    22.23      32.4

The lowest of them:
P21/c; a 14.113, b 6.172, c 6.315, α 90.0, β 96.2, γ 90.0
Ba 4e 0.158 0.047 0.651
Ba 4e 0.376 0.510 0.719
V 4e 0.054 0.582 0.652
Se 4e 0.387 0.010 0.723
N 4e 0.976 0.308 0.643
N 4e 0.171 0.000 0.182
Ba has 5 or 6 Se/N at 2.81–3.33 Å; V has 4 N at 1.72–2.02 Å; V–V contacts of 2.54 Å.

The lowest states of the two searches for Ba3VSe2N2, in the potential:
group  atoms  Å³/atom  meV/atom
P21/m     16    26.04       0.0
P1        32    25.91      17.8
P1        32    26.54      18.5
P1        32    26.52      23.1
C2/m      16    25.59      24.8
P1        32    26.70      26.8
P1        32    26.27      28.0
Pc        16    26.19      29.4
P1        32    26.89      30.3
P1        16    27.43      30.7
P-1       16    24.47      32.6
C2        16    26.51      32.8

The lowest of them:
P21/m; a 6.647, b 6.268, c 10.029, α 90.0, β 94.5, γ 90.0
Ba 2e 0.330 0.750 0.287
Ba 2e 0.168 0.750 0.647
Ba 2e 0.764 0.750 0.975
V 2e 0.646 0.750 0.545
Se 2e 0.267 0.750 0.968
Se 2e 0.866 0.750 0.342
N 2e 0.762 0.750 0.706
N 2d 0.500 0.500 0.500
Ba has 6 or 7 Se/N at 2.70–3.69 Å; V has 4 Se/N at 1.74–2.60 Å.

The lowest states of the two searches for BaVN2, in the potential:
group  atoms  Å³/atom  meV/atom
Cmce      16    16.26       0.0
Cmce      16    16.26       0.0
P-1       16    15.96      53.7
P-1       16    15.96      53.7
P-1       16    15.39      58.9
P-1       16    15.39      58.9
P-1       16    16.63      61.0
P21/c     16    16.91      62.6
P21/c     16    16.91      62.6
P2        32    16.83      70.1
P-1       16    16.80      72.7
P-1       16    16.71      76.6

The lowest of them:
Cmce; a 5.765, b 11.746, c 7.685, α 90.0, β 90.0, γ 90.0
Ba 8f 0.500 0.169 0.430
V 8f 0.500 0.444 0.358
N 8f 0.500 0.105 0.090
N 8e 0.750 0.380 0.250
Ba has 8 N at 2.72–3.18 Å; V has 4 N at 1.83–1.93 Å; V–V contacts of 2.54 Å.

The lowest states of the two searches for Ba5VSe3N3, in the potential:
group  atoms  Å³/atom  meV/atom
C2        24    27.63       0.0
Cm        24    27.23      25.8
P1        24    27.11      31.1
P1        24    27.48      41.9
P1        24    27.84      42.0
P1        24    28.01      46.4
P1        24    27.44      47.5
P1        24    27.62      50.2
P21       24    25.51      58.6
P1        24    27.34      61.1
P1        24    26.71      65.0
P-1       24    26.98      69.3

The lowest of them:
C2; a 33.248, b 6.257, c 6.459, α 90.0, β 99.3, γ 90.0
Ba 2b 0.000 0.555 0.500
Ba 4c 0.294 0.063 0.373
Ba 4c 0.402 0.555 0.419
Ba 4c 0.109 0.555 0.091
Ba 2a 0.000 0.055 0.000
Ba 4c 0.306 0.550 0.817
V 4c 0.241 0.553 0.159
Se 4c 0.396 0.055 0.413
Se 2b 0.000 0.055 0.500
Se 4c 0.402 0.555 0.921
Se 2a 0.000 0.555 0.000
N 4c 0.251 0.804 0.004
N 4c 0.190 0.562 0.207
N 4c 0.274 0.541 0.406
Ba has 5 or 6 Se/N at 2.68–3.56 Å; V has 4 N at 1.77–1.92 Å.

The lowest states of the two searches for Ba3VSeN3, in the potential:
group  atoms  Å³/atom  meV/atom
P2/c      64    23.77       0.0
P2/c      64    23.61       1.3
P21/m     16    24.29       1.9
P2        64    23.91       4.8
P1        64    23.68       5.2
P1        32    23.16      10.1
R3c       16    22.93      56.1
P1        64    24.02      61.2
P1        32    23.82      64.3
P1        32    23.48      65.7
P1        64    24.30      65.8
P21       32    24.24      66.0

The lowest of them:
P2/c; a 12.042, b 9.852, c 17.586, α 90.0, β 133.2, γ 90.0
Ba 4g 0.998 0.797 0.359
Ba 4g 0.971 0.855 0.577
Ba 4g 0.254 0.468 0.628
Ba 4g 0.245 0.378 0.369
Ba 4g 0.448 0.790 0.360
Ba 4g 0.440 0.867 0.581
V 4g 0.709 0.977 0.333
V 4g 0.206 0.019 0.333
Se 4g 0.002 0.470 0.375
Se 4g 0.509 0.469 0.386
N 4g 0.819 0.073 0.448
N 4g 0.241 0.201 0.637
N 4g 0.252 0.970 0.750
N 2f 0.500 0.000 0.750
N 4g 0.331 0.122 0.446
N 4g 0.772 0.154 0.634
N 2e 0.000 0.930 0.750
Ba has 5 to 7 Se/N at 2.65–3.49 Å; V has 4 N at 1.75–1.89 Å.

The lowest states of the two searches for Ba4VSe2N3, in the potential:
group  atoms  Å³/atom  meV/atom
Cmce      40    24.99       0.0
P-1       40    25.21      15.6
P-1       40    26.62      18.0
P1        60    25.42      18.8
P-1       40    26.82      19.5
P21       40    26.59      19.5
P21       40    26.80      22.1
P1        40    25.17      23.1
P1        40    26.43      23.2
P1        40    24.97      26.1
P1        40    25.07      26.6
P1        40    25.70      29.7

The lowest of them:
Cmce; a 6.197, b 24.832, c 12.993, α 90.0, β 90.0, γ 90.0
Ba 8f 0.000 0.561 0.375
Ba 8f 0.500 0.914 0.127
Ba 8f 0.500 0.803 0.426
Ba 8f 0.500 0.826 0.856
V 8f 0.000 0.751 0.332
Se 8f 0.000 0.929 0.124
Se 8f 0.000 0.549 0.123
N 8f 0.000 0.708 0.944
N 8e 0.750 0.763 0.250
N 8f 0.000 0.681 0.365
Ba has 6 or 7 Se/N at 2.73–3.37 Å; V has 4 N at 1.77–1.90 Å.

The lowest states of the two searches for Ba6VSe4N3, in the potential:
group  atoms  Å³/atom  meV/atom
P-1       28    28.66       0.0
C2        28    28.68       0.2
P-1       56    28.52      32.2
P1        42    28.69      37.2
P1        42    28.78      41.1
P1        42    28.62      43.9
P1        42    28.84      50.2
P1        56    28.85      50.6
P1        56    29.00      53.0
P1        28    28.93      54.1
Cm        56    29.11      54.2
P1        28    28.95      55.3

The lowest of them:
P1; a 6.303, b 6.475, c 19.846, α 97.8, β 90.2, γ 90.0
Ba 0.558 0.851 0.746
Ba 0.052 0.649 0.254
Ba 0.554 0.713 0.413
Ba 0.056 0.786 0.587
Ba 0.065 0.882 0.927
Ba 0.544 0.618 0.073
Ba 0.057 0.360 0.765
Ba 0.553 0.139 0.235
Ba 0.054 0.217 0.420
Ba 0.556 0.282 0.580
Ba 0.559 0.441 0.906
Ba 0.049 0.060 0.094
V 0.554 0.090 0.014
V 0.055 0.410 0.986
Se 0.058 0.857 0.757
Se 0.552 0.642 0.243
Se 0.054 0.716 0.417
Se 0.556 0.783 0.583
Se 0.557 0.349 0.745
Se 0.053 0.151 0.255
Se 0.554 0.213 0.413
Se 0.056 0.287 0.587
N 0.547 0.848 0.960
N 0.804 0.250 0.000
N 0.060 0.653 0.040
N 0.053 0.466 0.901
N 0.556 0.034 0.099
N 0.304 0.250 0.000
Ba has 5 or 6 Se/N at 2.67–3.50 Å; V has 4 N at 1.77–1.93 Å.

The lowest states of the two searches for Ba5V2Se4N4, in the potential:
group  atoms  Å³/atom  meV/atom
P-1       30    25.47       0.0
P-1       30    25.25       3.5
P-1       30    25.20       4.3
P-1       30    25.20       5.9
C2        15    25.40       9.6
P1        30    25.17      10.1
P1        15    26.58      33.0
P1        30    25.74      33.6
P1        30    25.85      34.4
P1        15    26.69      35.5
P1        15    26.70      38.3
P1        15    26.81      38.6

The lowest of them:
P-1; a 8.052, b 9.366, c 11.539, α 66.8, β 84.0, γ 72.8
Ba 2i 0.090 0.636 0.673
Ba 2i 0.470 0.784 0.190
Ba 2i 0.998 0.756 0.001
Ba 2i 0.875 0.862 0.361
Ba 2i 0.470 0.285 0.214
V 2i 0.371 0.839 0.486
V 2i 0.366 0.423 0.495
Se 2i 0.791 0.946 0.713
Se 2i 0.275 0.970 0.914
Se 2i 0.814 0.423 0.716
Se 2i 0.273 0.466 0.934
N 2i 0.384 0.649 0.470
N 2i 0.258 0.854 0.615
N 2i 0.406 0.219 0.477
N 2i 0.256 0.380 0.628
Ba has 5 to 7 Se/N at 2.60–3.52 Å; V has 4 or 5 Se/N at 1.65–2.62 Å; V–V contacts of 2.68 Å.

The lowest states of the two searches for Ba9V2Se8N4, in the potential:
group  atoms  Å³/atom  meV/atom
P1        46    29.05       0.0
P1        46    29.77       2.0
P1        46    29.33       3.9
P1        46    29.38       6.5
P1        46    29.07      11.5
P1        46    29.40      12.7
P1        46    28.97      35.1
P1        23    29.14      36.7
P1        46    29.18      38.4
P1        46    29.45      38.9
P1        46    29.25      40.9
P1        46    29.52      41.1

The lowest of them:
P1; a 6.561, b 14.419, c 14.784, α 74.2, β 89.2, γ 83.1
Ba 0.468 0.747 0.528
Ba 0.602 0.315 0.451
Ba 0.619 0.115 0.901
Ba 0.563 0.450 0.726
Ba 0.466 0.926 0.105
Ba 0.520 0.648 0.278
Ba 0.041 0.529 0.500
Ba 0.958 0.867 0.325
Ba 0.081 0.205 0.667
Ba 0.968 0.747 0.028
Ba 0.102 0.315 0.951
Ba 0.119 0.115 0.401
Ba 0.063 0.450 0.226
Ba 0.965 0.926 0.606
Ba 0.020 0.648 0.778
Ba 0.540 0.529 0.000
Ba 0.458 0.867 0.825
Ba 0.581 0.205 0.167
V 0.643 0.098 0.644
V 0.426 0.939 0.343
V 0.144 0.098 0.144
V 0.925 0.939 0.843
Se 0.016 0.660 0.268
Se 0.540 0.528 0.496
Se 0.561 0.247 0.685
Se 0.163 0.046 0.875
Se 0.364 0.024 0.606
Se 0.102 0.325 0.446
Se 0.966 0.729 0.551
Se 0.065 0.423 0.728
Se 0.516 0.660 0.768
Se 0.040 0.528 0.996
Se 0.565 0.423 0.228
Se 0.664 0.046 0.375
Se 0.865 0.024 0.106
Se 0.602 0.326 0.946
Se 0.466 0.729 0.051
Se 0.062 0.247 0.185
N 0.260 0.008 0.238
N 0.260 0.918 0.435
N 0.537 0.830 0.326
N 0.812 0.121 0.557
N 0.759 0.008 0.738
N 0.760 0.918 0.935
N 0.037 0.830 0.826
N 0.313 0.122 0.057
Ba has 6 to 8 Se/N at 2.69–3.64 Å; V has 4 Se/N at 1.68–2.47 Å.

The lowest of them:
Ama2; a 10.053, b 10.488, c 7.387, α 90.0, β 90.0, γ 90.0
Ba 4b 0.250 0.155 0.516
Ba 4a 0.500 0.000 0.042
V 4b 0.750 0.230 0.549
Se 4b 0.250 0.920 0.789
Se 8c 0.438 0.786 0.360
N 4b 0.250 0.129 0.144
Ba has 7 or 8 Se/N at 2.76–3.45 Å; V has 4 Se/N at 1.63–2.37 Å.
